# Ordering by a cluster expansion and Monte Carlo: Rb3SrCaCdCl9

DFT here is VASP in r²SCAN+rVV10.

## The cells

The lattice of Rb3SrCaCdCl9 (F2), in its primitive cell (Å, degrees and fractional coordinates), with the shared sites' fillings Ca 0.333, Sr 0.333, Cd 0.333
Cmcm; a 4.078, b 7.103, c 10.263, α 90.0, β 90.0, γ 73.3
Cl 0.562 0.875 0.250
Cl 0.438 0.125 0.750
Cl 0.131 0.737 0.549
Cl 0.869 0.263 0.049
Cl 0.131 0.737 0.951
Cl 0.869 0.263 0.451
Ca/Sr/Cd 0.500 0.000 0.000
Ca/Sr/Cd 0.500 0.000 0.500
Rb 0.754 0.492 0.750
Rb 0.246 0.508 0.250

The last line of VASP's OSZICAR on the fine mesh, in eV for the primitive cell
O2, 30 atoms: 1 F= -.37114005E+03 E0= -.37114005E+03  d E =-.699169E-34
O3, 30 atoms: 1 F= -.37113216E+03 E0= -.37113216E+03  d E =-.121325E-32
O4, 30 atoms: 1 F= -.37112924E+03 E0= -.37112924E+03  d E =-.981770E-33
O5, 30 atoms: 1 F= -.37112434E+03 E0= -.37112434E+03  d E =-.585618E-11
O7, 30 atoms: 1 F= -.37111920E+03 E0= -.37111920E+03  d E =-.303194E-34
O8, 30 atoms: 1 F= -.37111445E+03 E0= -.37111445E+03  d E =-.222917E-26
O9, 30 atoms: 1 F= -.37110924E+03 E0= -.37110924E+03  d E =-.981973E-31
O10, 30 atoms: 1 F= -.37110526E+03 E0= -.37110526E+03  d E =-.948294E-30
O11, 60 atoms: 1 F= -.74220492E+03 E0= -.74220492E+03  d E =-.735061E-11
F2-1021, 60 atoms: 1 F= -.74219824E+03 E0= -.74219824E+03  d E =-.479027E-28
O13, 30 atoms: 1 F= -.37109599E+03 E0= -.37109599E+03  d E =-.520572E-15
O14, 30 atoms: 1 F= -.37109426E+03 E0= -.37109426E+03  d E =-.608835E-14
F2-1250, 60 atoms: 1 F= -.74216848E+03 E0= -.74216848E+03  d E =-.938109E-18

Orderings in DFT, in meV per atom from the lowest. Those without an earlier name are named O with their rank
| Ordering | Atoms | Space group | Volume (Å³/atom) | Gap in r²SCAN+rVV10 (eV) | DFT | Predicted with it left out |
| --- | --- | --- | --- | --- | --- | --- |
| F2-1 | 60 | P-1 | 28.67 | 4.711 | 0.00 | −0.38 |
| O2 | 30 | P2_1 | 28.67 | 4.969 | 0.12 | 0.38 |
| O3 | 30 | P-1 | 28.68 | 4.866 | 0.38 | 0.44 |
| O4 | 30 | P-1 | 28.67 | 4.870 | 0.48 | 0.57 |
| O5 | 30 | P1 | 28.73 | 4.992 | 0.64 | 0.64 |
| F2-371 | 60 | P1 | 28.68 | 4.818 | 0.72 | 1.01 |
| O7 | 30 | P1 | 28.67 | 4.801 | 0.81 | 0.66 |
| O8 | 30 | C222_1 | 28.68 | 4.862 | 0.97 | 1.02 |
| O9 | 30 | P1 | 28.68 | 4.859 | 1.14 | 1.15 |
| O10 | 30 | P-1 | 28.68 | 4.982 | 1.28 | 1.29 |
| O11 | 60 | P1 | 28.66 | 4.752 | 1.37 | 1.19 |
| F2-1021 | 60 | P1 | 28.67 | 4.798 | 1.48 | 1.32 |
| O13 | 30 | Cc | 28.70 | 4.883 | 1.59 | 1.55 |
| O14 | 30 | P-1 | 28.67 | 4.824 | 1.64 | 1.44 |
| F2-1250 | 60 | P1 | 28.71 | 4.672 | 1.98 | 1.99 |

## The lowest new orderings as DFT relaxed them

O2: a 7.057, b 10.362, c 12.296, α 90.0, β 106.9, γ 90.0
Cl 0.884 0.736 0.814
Cl 0.122 0.262 0.853
Cl 0.735 0.451 0.942
Cl 0.275 0.953 0.704
Cl 0.727 0.047 0.965
Cl 0.259 0.548 0.713
Sr 1.000 1.000 0.835
Cd 0.002 0.499 0.830
Rb 0.493 0.251 0.746
Rb 0.504 0.750 0.915
Cl 0.886 0.749 0.480
Cl 0.114 0.249 0.518
Cl 0.739 0.450 0.627
Cl 0.262 0.950 0.372
Cl 0.730 0.044 0.612
Cl 0.271 0.545 0.386
Ca 0.002 0.998 0.495
Ca 0.998 0.499 0.503
Rb 0.492 0.246 0.415
Rb 0.509 0.746 0.584
Cl 0.879 0.762 0.146
Cl 0.117 0.236 0.185
Cl 0.726 0.453 0.294
Cl 0.265 0.951 0.057
Cl 0.742 0.048 0.286
Cl 0.273 0.547 0.033
Cd 0.998 0.999 0.168
Sr 0.001 0.500 0.163
Rb 0.496 0.250 0.083
Rb 0.507 0.751 0.253
Energy 0.12 meV per atom.

O3: a 7.062, b 11.140, c 12.302, α 68.3, β 73.1, γ 84.0
Cl 0.112 0.244 0.733
Cl 0.871 0.741 0.608
Cl 0.270 0.546 0.762
Cl 0.736 0.049 0.707
Cl 0.270 0.956 0.648
Cl 0.736 0.452 0.557
Cd 0.001 0.004 0.836
Ca 0.996 0.495 0.665
Rb 0.506 0.752 0.494
Rb 0.490 0.245 0.836
Cl 0.129 0.261 0.390
Cl 0.887 0.758 0.265
Cl 0.263 0.550 0.441
Cl 0.730 0.046 0.350
Cl 0.264 0.953 0.291
Cl 0.729 0.456 0.235
Sr 1.000 0.001 0.499
Ca 0.003 0.507 0.332
Rb 0.510 0.757 0.161
Rb 0.493 0.250 0.503
Cl 0.115 0.237 0.069
Cl 0.885 0.765 0.929
Cl 0.276 0.551 0.109
Cl 0.746 0.048 0.026
Cl 0.253 0.954 0.972
Cl 0.724 0.451 0.888
Cd 0.998 0.998 0.162
Sr 1.000 0.501 0.999
Rb 0.502 0.753 0.833
Rb 0.497 0.249 0.164
Energy 0.38 meV per atom.

O4: a 7.056, b 11.142, c 12.301, α 68.4, β 73.1, γ 83.7
Cl 0.124 0.739 0.568
Cl 0.875 0.259 0.434
Cl 0.264 0.450 0.472
Cl 0.728 0.951 0.384
Cl 0.271 0.047 0.618
Cl 0.735 0.548 0.531
Cd 0.995 0.998 0.164
Ca 0.999 0.506 0.335
Rb 0.508 0.247 0.670
Rb 0.492 0.751 0.333
Cl 0.122 0.762 0.893
Cl 0.891 0.241 0.772
Cl 0.272 0.449 0.799
Cl 0.738 0.952 0.742
Cl 0.254 0.046 0.945
Cl 0.726 0.544 0.857
Sr 1.000 0.999 0.501
Ca 0.001 0.492 0.667
Rb 0.508 0.244 0.998
Rb 0.497 0.751 0.668
Cl 0.109 0.757 0.231
Cl 0.878 0.236 0.109
Cl 0.274 0.455 0.146
Cl 0.746 0.952 0.058
Cl 0.262 0.046 0.260
Cl 0.727 0.549 0.204
Cd 0.004 0.001 0.838
Sr 1.000 0.499 0.001
Rb 0.503 0.247 0.335
Rb 0.492 0.754 0.004
Energy 0.48 meV per atom.

O5: a 7.071, b 11.144, c 12.300, α 68.3, β 73.2, γ 83.8
Cl 0.117 0.734 0.571
Cl 0.877 0.258 0.435
Cl 0.260 0.451 0.477
Cl 0.727 0.950 0.384
Cl 0.274 0.048 0.612
Cl 0.741 0.547 0.534
Cd 0.997 0.996 0.167
Ca 1.000 0.505 0.338
Rb 0.508 0.252 0.667
Rb 0.490 0.748 0.336
Cl 0.128 0.757 0.894
Cl 0.889 0.255 0.767
Cl 0.265 0.450 0.794
Cl 0.731 0.953 0.739
Cl 0.261 0.048 0.948
Cl 0.729 0.544 0.852
Sr 0.997 0.996 0.500
Cd 1.000 0.495 0.666
Rb 0.507 0.247 0.998
Rb 0.497 0.748 0.667
Cl 0.111 0.756 0.231
Cl 0.877 0.234 0.110
Cl 0.272 0.454 0.146
Cl 0.743 0.951 0.063
Cl 0.263 0.045 0.262
Cl 0.730 0.548 0.204
Ca 0.005 0.004 0.837
Sr 1.000 0.497 1.000
Rb 0.503 0.248 0.335
Rb 0.492 0.752 0.005
Energy 0.64 meV per atom.

O7: a 7.057, b 11.149, c 12.288, α 68.4, β 73.1, γ 83.8
Cl 0.879 0.257 0.101
Cl 0.117 0.752 0.897
Cl 0.729 0.551 0.871
Cl 0.274 0.048 0.284
Cl 0.739 0.956 0.719
Cl 0.263 0.452 0.144
Sr 0.002 0.997 0.170
Ca 0.002 0.503 0.004
Rb 0.490 0.748 0.004
Rb 0.502 0.250 0.003
Cl 0.895 0.250 0.434
Cl 0.117 0.734 0.238
Cl 0.743 0.547 0.201
Cl 0.258 0.051 0.604
Cl 0.725 0.951 0.057
Cl 0.265 0.452 0.461
Cd 0.004 0.007 0.500
Cd 0.002 0.494 0.333
Rb 0.496 0.750 0.335
Rb 0.509 0.252 0.334
Cl 0.870 0.245 0.775
Cl 0.120 0.767 0.559
Cl 0.729 0.544 0.517
Cl 0.270 0.048 0.930
Cl 0.737 0.957 0.408
Cl 0.274 0.455 0.810
Ca 0.995 1.000 0.830
Sr 0.998 0.505 0.664
Rb 0.494 0.754 0.668
Rb 0.509 0.250 0.660
Energy 0.81 meV per atom.

O8: a 9.150, b 9.149, c 10.332, α 90.0, β 90.0, γ 95.9
Cl 0.606 0.726 0.762
Cl 0.059 0.942 0.249
Cl 0.354 0.622 0.450
Cl 0.294 0.024 0.953
Cl 0.378 0.646 0.048
Cl 0.301 0.041 0.549
Ca 0.995 0.995 0.999
Ca 0.005 0.005 0.499
Rb 0.413 0.921 0.253
Rb 0.253 0.747 0.749
Cl 0.941 0.058 0.749
Cl 0.394 0.274 0.262
Cl 0.706 0.976 0.453
Cl 0.646 0.378 0.950
Cl 0.699 0.959 0.049
Cl 0.622 0.354 0.548
Sr 0.336 0.336 0.999
Cd 0.331 0.331 0.499
Rb 0.747 0.253 0.249
Rb 0.587 0.079 0.753
Cl 0.273 0.394 0.736
Cl 0.727 0.606 0.236
Cl 0.040 0.301 0.449
Cl 0.960 0.699 0.949
Cl 0.024 0.294 0.045
Cl 0.976 0.706 0.545
Cd 0.669 0.669 0.999
Sr 0.664 0.664 0.499
Rb 0.080 0.587 0.245
Rb 0.920 0.413 0.745
Energy 0.97 meV per atom.

O9: a 7.072, b 11.114, c 12.297, α 68.5, β 73.1, γ 83.7
Cl 0.859 0.750 0.606
Cl 0.110 0.253 0.065
Cl 0.739 0.450 0.907
Cl 0.276 0.947 0.642
Cl 0.738 0.045 0.026
Cl 0.270 0.543 0.785
Ca 0.005 0.991 0.837
Cd 0.004 0.497 0.004
Rb 0.492 0.249 0.839
Rb 0.504 0.745 0.840
Cl 0.885 0.747 0.269
Cl 0.134 0.237 0.730
Cl 0.730 0.453 0.546
Cl 0.270 0.953 0.295
Cl 0.730 0.048 0.707
Cl 0.262 0.551 0.425
Sr 0.998 0.006 0.498
Sr 0.001 0.495 0.667
Rb 0.498 0.252 0.495
Rb 0.503 0.747 0.495
Cl 0.895 0.740 0.936
Cl 0.117 0.268 0.391
Cl 0.747 0.455 0.222
Cl 0.266 0.950 0.975
Cl 0.724 0.048 0.353
Cl 0.254 0.546 0.108
Ca 0.999 1.000 0.164
Cd 0.997 0.507 0.326
Rb 0.491 0.254 0.166
Rb 0.512 0.746 0.161
Energy 1.14 meV per atom.

O10: a 7.078, b 11.117, c 12.285, α 68.4, β 73.2, γ 84.1
Cl 0.119 0.237 0.735
Cl 0.870 0.760 0.601
Cl 0.282 0.550 0.766
Cl 0.742 0.051 0.696
Cl 0.258 0.954 0.641
Cl 0.726 0.453 0.546
Cd 1.000 0.001 0.832
Sr 0.994 0.500 0.662
Rb 0.507 0.753 0.493
Rb 0.497 0.244 0.833
Cl 0.111 0.258 0.395
Cl 0.889 0.744 0.270
Cl 0.264 0.548 0.427
Cl 0.738 0.048 0.358
Cl 0.261 0.954 0.306
Cl 0.735 0.454 0.237
Ca 0.998 0.007 0.499
Cd 1.000 0.501 0.332
Rb 0.509 0.755 0.164
Rb 0.490 0.247 0.500
Cl 0.129 0.242 0.063
Cl 0.881 0.765 0.929
Cl 0.273 0.549 0.118
Cl 0.742 0.048 0.024
Cl 0.257 0.951 0.968
Cl 0.717 0.452 0.899
Ca 0.001 0.995 0.165
Sr 0.006 0.502 0.002
Rb 0.503 0.758 0.831
Rb 0.493 0.249 0.171
Energy 1.28 meV per atom.

O13: a 9.156, b 9.155, c 11.115, α 104.3, β 104.3, γ 95.9
Cl 0.803 0.690 0.742
Cl 0.189 0.303 0.242
Cl 0.938 0.672 0.453
Cl 0.172 0.438 0.953
Cl 0.825 0.557 0.046
Cl 0.057 0.326 0.546
Sr 0.498 0.496 0.001
Ca 0.336 0.334 0.494
Rb 0.835 0.330 0.246
Rb 0.161 0.671 0.752
Cl 0.477 0.349 0.740
Cl 0.849 0.977 0.240
Cl 0.619 0.358 0.450
Cl 0.858 0.120 0.950
Cl 0.470 0.203 0.049
Cl 0.702 0.971 0.549
Cd 0.164 0.164 0.003
Sr 0.996 0.999 0.501
Rb 0.500 0.995 0.249
Rb 0.830 0.335 0.746
Cl 0.146 0.028 0.764
Cl 0.528 0.647 0.265
Cl 0.288 0.020 0.449
Cl 0.520 0.789 0.949
Cl 0.147 0.887 0.047
Cl 0.387 0.647 0.547
Ca 0.833 0.837 0.994
Cd 0.664 0.664 0.503
Rb 0.171 0.662 0.252
Rb 0.495 0.001 0.749
Energy 1.59 meV per atom.

O14: a 7.082, b 10.314, c 12.306, α 90.0, β 106.8, γ 89.6
Cl 0.880 0.237 0.482
Cl 0.118 0.751 0.187
Cl 0.729 0.550 0.282
Cl 0.256 0.049 0.381
Cl 0.743 0.953 0.295
Cl 0.276 0.452 0.372
Ca 0.000 0.001 0.168
Ca 0.000 0.501 0.168
Rb 0.495 0.757 0.415
Rb 0.508 0.244 0.252
Cl 0.877 0.237 0.813
Cl 0.124 0.765 0.522
Cl 0.716 0.549 0.619
Cl 0.252 0.050 0.710
Cl 0.748 0.951 0.625
Cl 0.284 0.453 0.716
Cd 0.000 0.001 0.503
Sr 0.003 0.501 0.499
Rb 0.497 0.760 0.751
Rb 0.503 0.242 0.584
Cl 0.883 0.251 0.148
Cl 0.120 0.764 0.853
Cl 0.725 0.550 0.963
Cl 0.257 0.049 0.040
Cl 0.745 0.953 0.954
Cl 0.272 0.452 0.053
Cd 0.000 0.001 0.832
Sr 0.998 0.501 0.836
Rb 0.492 0.758 0.084
Rb 0.506 0.245 0.920
Energy 1.64 meV per atom.

## Every temperature

Canonical Monte Carlo (mchammer), cooling 16 boxes of 12×12×6 cells with 1728 shared sites, for about 60 kept sweeps at each temperature. Energies are from the lowest ordering in DFT, and ± is the standard error over the boxes. Vibrations are left out. The random limit has 1.80 meV per atom (its height over that ordering's fitted energy varies by ± 0.23 over refits), and an entropy of 0.2197 k per atom, from which the rest is integrated. Its error grows on cooling, and can take it below zero
| T (K) | Energy (meV/atom) | Heat capacity (k per shared site) | Entropy (k/atom) | Free energy (meV/atom) |
| --- | --- | --- | --- | --- |
| 40000 | 1.79 ± 0.00 | 0.000 ± 0.000 | 0.2197 | −755.57 |
| 16000 | 1.78 ± 0.00 | 0.000 ± 0.000 | 0.2197 | −301.16 |
| 9000 | 1.78 ± 0.00 | 0.000 ± 0.000 | 0.2197 | −168.62 |
| 6000 | 1.77 ± 0.00 | 0.000 ± 0.000 | 0.2197 | −111.82 |
| 4000 | 1.75 ± 0.00 | 0.001 ± 0.000 | 0.2197 | −73.96 |
| 3000 | 1.74 ± 0.00 | 0.001 ± 0.000 | 0.2196 | −55.03 |
| 2400 | 1.73 ± 0.00 | 0.002 ± 0.000 | 0.2196 | −43.68 |
| 2000 | 1.71 ± 0.00 | 0.002 ± 0.000 | 0.2195 | −36.11 |
| 1700 | 1.70 ± 0.00 | 0.003 ± 0.000 | 0.2194 | −30.44 |
| 1450 | 1.68 ± 0.00 | 0.004 ± 0.000 | 0.2193 | −25.72 |
| 1200 | 1.66 ± 0.00 | 0.006 ± 0.000 | 0.2191 | −20.99 |
| 1050 | 1.65 ± 0.00 | 0.007 ± 0.000 | 0.2189 | −18.16 |
| 900 | 1.62 ± 0.00 | 0.009 ± 0.000 | 0.2186 | −15.33 |
| 780 | 1.60 ± 0.00 | 0.014 ± 0.001 | 0.2183 | −13.08 |
| 680 | 1.57 ± 0.00 | 0.018 ± 0.001 | 0.2179 | −11.20 |
| 600 | 1.54 ± 0.00 | 0.021 ± 0.001 | 0.2173 | −9.70 |
| 520 | 1.51 ± 0.00 | 0.029 ± 0.001 | 0.2166 | −8.20 |
| 450 | 1.47 ± 0.00 | 0.036 ± 0.001 | 0.2157 | −6.90 |
| 390 | 1.42 ± 0.00 | 0.046 ± 0.002 | 0.2145 | −5.78 |
| 340 | 1.37 ± 0.00 | 0.060 ± 0.003 | 0.2128 | −4.86 |
| 300 | 1.33 ± 0.00 | 0.078 ± 0.005 | 0.2112 | −4.13 |
| 260 | 1.26 ± 0.00 | 0.103 ± 0.005 | 0.2085 | −3.41 |
| 225 | 1.19 ± 0.00 | 0.134 ± 0.007 | 0.2050 | −2.78 |
| 195 | 1.11 ± 0.00 | 0.167 ± 0.009 | 0.2003 | −2.26 |
| 170 | 1.02 ± 0.00 | 0.223 ± 0.014 | 0.1945 | −1.83 |
| 145 | 0.88 ± 0.00 | 0.321 ± 0.017 | 0.1848 | −1.42 |
| 125 | 0.74 ± 0.00 | 0.531 ± 0.033 | 0.1720 | −1.12 |
| 105 | 0.46 ± 0.01 | 0.869 ± 0.069 | 0.1440 | −0.84 |
| 97 | 0.32 ± 0.00 | 0.698 ± 0.055 | 0.1282 | −0.75 |
| 93 | 0.27 ± 0.00 | 0.718 ± 0.036 | 0.1212 | −0.70 |
| 90 | 0.23 ± 0.00 | 0.678 ± 0.036 | 0.1162 | −0.67 |
| 86 | 0.18 ± 0.00 | 0.600 ± 0.026 | 0.1101 | −0.63 |
| 82 | 0.14 ± 0.00 | 0.579 ± 0.024 | 0.1044 | −0.60 |
| 78 | 0.10 ± 0.00 | 0.492 ± 0.022 | 0.0985 | −0.56 |
| 75 | 0.07 ± 0.00 | 0.506 ± 0.019 | 0.0947 | −0.54 |
| 71 | 0.04 ± 0.00 | 0.489 ± 0.014 | 0.0892 | −0.51 |
| 67 | 0.01 ± 0.00 | 0.444 ± 0.017 | 0.0836 | −0.48 |
| 62 | −0.03 ± 0.00 | 0.431 ± 0.033 | 0.0768 | −0.44 |
| 60 | −0.05 ± 0.00 | 0.418 ± 0.022 | 0.0741 | −0.43 |
| 50 | −0.12 ± 0.00 | 0.321 ± 0.031 | 0.0587 | −0.37 |
| 40 | −0.18 ± 0.00 | 0.262 ± 0.029 | 0.0422 | −0.33 |

Order of Ca/Sr/Cd in those boxes. α is the Warren–Cowley parameter of a shell, with its number of neighbours: negative where unlike neighbours are commoner than by chance. The strongest wave's share of the occupations' variance, and the correlation beyond a quarter of the box along each axis (a root mean square), are near 0 without long-range order
| T (K) | α at 4.08 Å (2) | α at 5.13 Å (2) | α at 6.55 Å (4) | α at 7.10 Å (4) | α at 8.16 Å (2) | Strongest wave | Far along a | Far along b | Far along c |
| --- | --- | --- | --- | --- | --- | --- | --- | --- | --- |
| 40000 | 0.001 | 0.000 | −0.001 | 0.001 | −0.002 | 0.007 | 0.02 | 0.02 | 0.02 |
| 16000 | 0.001 | −0.002 | 0.000 | 0.001 | −0.002 | 0.007 | 0.02 | 0.02 | 0.02 |
| 9000 | −0.001 | −0.004 | 0.002 | 0.000 | −0.002 | 0.007 | 0.02 | 0.02 | 0.02 |
| 6000 | 0.001 | −0.003 | 0.001 | 0.003 | −0.005 | 0.007 | 0.02 | 0.02 | 0.02 |
| 4000 | 0.004 | −0.006 | 0.002 | 0.001 | −0.005 | 0.007 | 0.02 | 0.02 | 0.02 |
| 3000 | 0.004 | −0.008 | 0.001 | 0.003 | −0.005 | 0.007 | 0.02 | 0.02 | 0.02 |
| 2400 | 0.006 | −0.010 | 0.006 | 0.005 | −0.006 | 0.007 | 0.02 | 0.02 | 0.02 |
| 2000 | 0.003 | −0.010 | 0.008 | 0.006 | −0.009 | 0.007 | 0.02 | 0.02 | 0.02 |
| 1700 | 0.007 | −0.008 | 0.011 | 0.007 | −0.010 | 0.007 | 0.02 | 0.02 | 0.02 |
| 1450 | 0.006 | −0.011 | 0.009 | 0.010 | −0.010 | 0.007 | 0.02 | 0.02 | 0.02 |
| 1200 | 0.012 | −0.013 | 0.012 | 0.011 | −0.013 | 0.007 | 0.02 | 0.02 | 0.02 |
| 1050 | 0.010 | −0.018 | 0.013 | 0.013 | −0.014 | 0.008 | 0.02 | 0.02 | 0.02 |
| 900 | 0.012 | −0.021 | 0.016 | 0.013 | −0.017 | 0.007 | 0.02 | 0.02 | 0.02 |
| 780 | 0.014 | −0.020 | 0.020 | 0.019 | −0.019 | 0.007 | 0.02 | 0.02 | 0.02 |
| 680 | 0.014 | −0.025 | 0.020 | 0.020 | −0.024 | 0.008 | 0.02 | 0.02 | 0.02 |
| 600 | 0.016 | −0.026 | 0.024 | 0.023 | −0.023 | 0.008 | 0.02 | 0.02 | 0.02 |
| 520 | 0.021 | −0.031 | 0.027 | 0.028 | −0.028 | 0.008 | 0.02 | 0.02 | 0.02 |
| 450 | 0.022 | −0.034 | 0.031 | 0.029 | −0.032 | 0.008 | 0.02 | 0.02 | 0.02 |
| 390 | 0.023 | −0.038 | 0.035 | 0.036 | −0.037 | 0.008 | 0.02 | 0.02 | 0.02 |
| 340 | 0.025 | −0.043 | 0.040 | 0.045 | −0.043 | 0.008 | 0.02 | 0.02 | 0.02 |
| 300 | 0.027 | −0.048 | 0.044 | 0.049 | −0.045 | 0.008 | 0.02 | 0.02 | 0.02 |
| 260 | 0.031 | −0.052 | 0.049 | 0.058 | −0.054 | 0.009 | 0.02 | 0.02 | 0.02 |
| 225 | 0.032 | −0.058 | 0.055 | 0.069 | −0.061 | 0.010 | 0.02 | 0.02 | 0.02 |
| 195 | 0.038 | −0.065 | 0.062 | 0.084 | −0.073 | 0.011 | 0.03 | 0.02 | 0.02 |
| 170 | 0.043 | −0.068 | 0.068 | 0.101 | −0.084 | 0.013 | 0.03 | 0.02 | 0.02 |
| 145 | 0.054 | −0.073 | 0.079 | 0.130 | −0.101 | 0.020 | 0.04 | 0.03 | 0.02 |
| 125 | 0.074 | −0.071 | 0.088 | 0.168 | −0.120 | 0.036 | 0.07 | 0.04 | 0.04 |
| 105 | 0.122 | −0.042 | 0.129 | 0.258 | −0.129 | 0.094 | 0.15 | 0.08 | 0.12 |
| 97 | 0.155 | −0.013 | 0.169 | 0.308 | −0.115 | 0.126 | 0.20 | 0.11 | 0.19 |
| 93 | 0.171 | 0.004 | 0.190 | 0.330 | −0.106 | 0.134 | 0.22 | 0.13 | 0.22 |
| 90 | 0.182 | 0.015 | 0.205 | 0.343 | −0.099 | 0.140 | 0.23 | 0.15 | 0.25 |
| 86 | 0.197 | 0.027 | 0.222 | 0.362 | −0.091 | 0.154 | 0.25 | 0.16 | 0.27 |
| 82 | 0.211 | 0.039 | 0.237 | 0.378 | −0.084 | 0.163 | 0.27 | 0.17 | 0.29 |
| 78 | 0.226 | 0.055 | 0.256 | 0.393 | −0.075 | 0.180 | 0.29 | 0.18 | 0.31 |
| 75 | 0.234 | 0.061 | 0.265 | 0.403 | −0.071 | 0.187 | 0.30 | 0.19 | 0.32 |
| 71 | 0.248 | 0.075 | 0.280 | 0.417 | −0.064 | 0.200 | 0.31 | 0.19 | 0.34 |
| 67 | 0.262 | 0.088 | 0.295 | 0.430 | −0.058 | 0.214 | 0.33 | 0.21 | 0.35 |
| 62 | 0.278 | 0.104 | 0.312 | 0.444 | −0.050 | 0.227 | 0.35 | 0.22 | 0.37 |
| 60 | 0.285 | 0.111 | 0.320 | 0.450 | −0.047 | 0.234 | 0.36 | 0.22 | 0.38 |
| 50 | 0.323 | 0.149 | 0.356 | 0.476 | −0.033 | 0.260 | 0.41 | 0.24 | 0.41 |
| 40 | 0.358 | 0.185 | 0.395 | 0.498 | −0.019 | 0.286 | 0.45 | 0.26 | 0.44 |

The three sizes side by side, as 12×4×3 / 12×6×4 / 12×12×6 cells, with about 1086 / 386 / 60 kept sweeps at each temperature. A larger box whose energy stays above a smaller one's may have fallen out of equilibrium, and its entropy is then too high
| T (K) | Energy (meV/atom) | Heat capacity (k per shared site) | Strongest wave of Ca/Sr/Cd |
| --- | --- | --- | --- |
| 40000 | 1.80 / 1.79 / 1.79 | 0.00 / 0.00 / 0.00 | 0.04 / 0.02 / 0.01 |
| 16000 | 1.79 / 1.78 / 1.78 | 0.00 / 0.00 / 0.00 | 0.04 / 0.02 / 0.01 |
| 9000 | 1.78 / 1.78 / 1.78 | 0.00 / 0.00 / 0.00 | 0.04 / 0.02 / 0.01 |
| 6000 | 1.77 / 1.77 / 1.77 | 0.00 / 0.00 / 0.00 | 0.04 / 0.02 / 0.01 |
| 4000 | 1.76 / 1.75 / 1.75 | 0.00 / 0.00 / 0.00 | 0.04 / 0.02 / 0.01 |
| 3000 | 1.74 / 1.74 / 1.74 | 0.00 / 0.00 / 0.00 | 0.04 / 0.02 / 0.01 |
| 2400 | 1.73 / 1.73 / 1.73 | 0.00 / 0.00 / 0.00 | 0.04 / 0.02 / 0.01 |
| 2000 | 1.71 / 1.71 / 1.71 | 0.00 / 0.00 / 0.00 | 0.04 / 0.02 / 0.01 |
| 1700 | 1.70 / 1.70 / 1.70 | 0.00 / 0.00 / 0.00 | 0.04 / 0.02 / 0.01 |
| 1450 | 1.68 / 1.69 / 1.68 | 0.00 / 0.00 / 0.00 | 0.04 / 0.02 / 0.01 |
| 1200 | 1.67 / 1.66 / 1.66 | 0.01 / 0.01 / 0.01 | 0.04 / 0.02 / 0.01 |
| 1050 | 1.65 / 1.65 / 1.65 | 0.01 / 0.01 / 0.01 | 0.04 / 0.02 / 0.01 |
| 900 | 1.62 / 1.62 / 1.62 | 0.01 / 0.01 / 0.01 | 0.04 / 0.02 / 0.01 |
| 780 | 1.60 / 1.60 / 1.60 | 0.01 / 0.01 / 0.01 | 0.04 / 0.02 / 0.01 |
| 680 | 1.57 / 1.57 / 1.57 | 0.02 / 0.02 / 0.02 | 0.04 / 0.02 / 0.01 |
| 600 | 1.54 / 1.55 / 1.54 | 0.02 / 0.02 / 0.02 | 0.04 / 0.02 / 0.01 |
| 520 | 1.51 / 1.51 / 1.51 | 0.03 / 0.03 / 0.03 | 0.04 / 0.02 / 0.01 |
| 450 | 1.47 / 1.47 / 1.47 | 0.04 / 0.04 / 0.04 | 0.04 / 0.02 / 0.01 |
| 390 | 1.42 / 1.43 / 1.42 | 0.05 / 0.05 / 0.05 | 0.04 / 0.02 / 0.01 |
| 340 | 1.38 / 1.38 / 1.37 | 0.06 / 0.06 / 0.06 | 0.04 / 0.02 / 0.01 |
| 300 | 1.33 / 1.32 / 1.33 | 0.08 / 0.08 / 0.08 | 0.04 / 0.02 / 0.01 |
| 260 | 1.27 / 1.26 / 1.26 | 0.10 / 0.10 / 0.10 | 0.04 / 0.02 / 0.01 |
| 225 | 1.20 / 1.19 / 1.19 | 0.13 / 0.14 / 0.13 | 0.04 / 0.02 / 0.01 |
| 195 | 1.12 / 1.11 / 1.11 | 0.18 / 0.18 / 0.17 | 0.05 / 0.03 / 0.01 |
| 170 | 1.03 / 1.02 / 1.02 | 0.23 / 0.25 / 0.22 | 0.05 / 0.03 / 0.01 |
| 145 | 0.92 / 0.90 / 0.88 | 0.31 / 0.35 / 0.32 | 0.06 / 0.04 / 0.02 |
| 125 | 0.80 / 0.76 / 0.74 | 0.38 / 0.45 / 0.53 | 0.07 / 0.05 / 0.04 |
| 105 | 0.65 / 0.56 / 0.46 | 0.51 / 0.75 / 0.87 | 0.08 / 0.09 / 0.09 |
| 97 | 0.57 / 0.47 / 0.32 | 0.62 / 0.84 / 0.70 | 0.10 / 0.11 / 0.13 |
| 93 | 0.53 / 0.40 / 0.27 | 0.64 / 0.84 / 0.72 | 0.11 / 0.13 / 0.13 |
| 90 | 0.50 / 0.35 / 0.23 | 0.64 / 0.88 / 0.68 | 0.11 / 0.14 / 0.14 |
| 86 | 0.45 / 0.29 / 0.18 | 0.70 / 0.88 / 0.60 | 0.13 / 0.15 / 0.15 |
| 82 | 0.39 / 0.24 / 0.14 | 0.75 / 0.77 / 0.58 | 0.13 / 0.16 / 0.16 |
| 78 | 0.34 / 0.19 / 0.10 | 0.76 / 0.67 / 0.49 | 0.14 / 0.18 / 0.18 |
| 75 | 0.30 / 0.15 / 0.07 | 0.82 / 0.62 / 0.51 | 0.15 / 0.18 / 0.19 |
| 71 | 0.25 / 0.11 / 0.04 | 0.83 / 0.57 / 0.49 | 0.16 / 0.20 / 0.20 |
| 67 | 0.19 / 0.07 / 0.01 | 0.81 / 0.54 / 0.44 | 0.18 / 0.21 / 0.21 |
| 62 | 0.11 / 0.03 / −0.03 | 0.83 / 0.50 / 0.43 | 0.20 / 0.23 / 0.23 |
| 60 | 0.08 / 0.02 / −0.05 | 0.80 / 0.49 / 0.42 | 0.19 / 0.23 / 0.23 |
| 50 | −0.04 / −0.07 / −0.12 | 0.54 / 0.41 / 0.32 | 0.19 / 0.27 / 0.26 |
| 40 | −0.11 / −0.14 / −0.18 | 0.28 / 0.35 / 0.26 | 0.19 / 0.31 / 0.29 |
